# A search for the first reaction for F2-1: Y12ZnSn4

Its self-consistent runs, the preliminary ones and those for corrections included. Energies and band edges depend on the cutoff and k-points, and different programs and functionals share no zero
| Program | Functional | Cutoff (eV) | Cell | Å³/atom | k-points | Energy (eV) | Pressure (GPa) | Largest force (eV/Å) |
| --- | --- | --- | --- | --- | --- | --- | --- | --- |
| VASP | r2scan+rvv10 (spin) | 500 | Y10Sn6 | 28.647 | 4 | −361.02532 |  | 0.0621 |
| VASP | r2scan+rvv10 (spin) | 600 | Y10Sn6 | 28.359 | 9 | −360.97263 | 0.002 | 0.0121 |
| VASP | r2scan+rvv10 (spin) | 600 | Y10Sn6 | 28.359 | 9 | −360.97263 | 0.007 | 0.0124 |
| VASP | r2scan+rvv10 (spin) | 500 | Y10Sn6 | 28.359 | 12 | −360.92973 |  | 0.0174 |
| VASP | r2scan+rvv10 | 500 | Y10Sn6 | 28.359 | 12 | −360.91715 |  | 0.0025 |
| VASP | r2scan+rvv10 (spin) | 600 | Y10Sn6 | 28.359 | 20 | −360.94903 | 0.005 | 0.0122 |
| VASP | r2scan+rvv10 (spin) | 500 | Y8Zn4 | 25.860 | 9 | −197.83976 |  | 0.1263 |
| VASP | r2scan+rvv10 | 600 | Y8Zn4 | 25.525 | 9 | −197.87059 | −0.041 | 0.0048 |
| VASP | r2scan+rvv10 | 600 | Y8Zn4 | 25.525 | 30 | −197.90396 | 0.138 | 0.0813 |
| VASP | r2scan+rvv10 (spin) | 500 | Y8Zn4 | 25.525 | 24 | −197.89716 |  | 0.0914 |
| VASP | r2scan+rvv10 | 500 | Y8Zn4 | 25.525 | 24 | −197.89714 |  | 0.0908 |
| VASP | r2scan+rvv10 | 600 | Y8Zn4 | 25.525 | 39 | −197.90337 | 0.166 | 0.0842 |
| VASP | r2scan+rvv10 | 600 | O1H2 | 650.000 | 1 | −15.06425 | −0.002 | 0.0013 |
| VASP | r2scan+rvv10 | 600 | O1H2 | 650.000 | 1 | −15.06426 | −0.002 | 0.0012 |
| VASP | r2scan+rvv10 (spin) | 500 | H24O12 | 7.553 | 6 | −189.25167 |  | 0.1471 |
| VASP | r2scan+rvv10 | 600 | H24O12 | 7.623 | 6 | −189.36414 | 0.038 | 0.0126 |
| VASP | r2scan+rvv10 | 600 | H24O12 | 7.623 | 16 | −189.36403 | −0.232 | 0.0126 |
| VASP | r2scan+rvv10 (spin) | 500 | H24O12 | 7.799 | 6 | −189.14530 |  | 0.1302 |
| VASP | r2scan+rvv10 | 600 | H24O12 | 7.701 | 6 | −189.29031 | 0.011 | 0.0062 |
| VASP | r2scan+rvv10 | 600 | H24O12 | 7.701 | 18 | −189.29003 | −0.193 | 0.0065 |
| VASP | r2scan+rvv10 (spin) | 500 | H8O4 | 6.227 | 12 | −63.04217 |  | 0.1829 |
| VASP | r2scan+rvv10 | 600 | H8O4 | 6.064 | 12 | −63.09340 | 0.126 | 0.0226 |
| VASP | r2scan+rvv10 | 600 | H8O4 | 6.064 | 40 | −63.09294 | −0.169 | 0.0225 |
| VASP | r2scan+rvv10 (spin) | 500 | Y1H2 | 11.700 | 10 | −29.32114 |  | 0.0000 |
| VASP | r2scan+rvv10 (spin) | 600 | Y1H2 | 11.639 | 16 | −29.36987 | −0.006 | 0.0000 |
| VASP | r2scan+rvv10 (spin) | 600 | Y1H2 | 11.639 | 16 | −29.36987 | −0.013 | 0.0000 |
| VASP | r2scan+rvv10 (spin) | 500 | Y1H2 | 11.639 | 35 | −29.35849 |  | 0.0000 |
| VASP | r2scan+rvv10 | 500 | Y1H2 | 11.639 | 35 | −29.35844 |  | 0.0000 |
| VASP | r2scan+rvv10 | 600 | Y1H2 | 11.639 | 120 | −29.36942 | −0.053 | 0.0000 |
| VASP | r2scan+rvv10 (spin) | 500 | Y16O24 | 14.932 | 3 | −616.49369 |  | 0.0348 |
| VASP | r2scan+rvv10 | 600 | Y16O24 | 14.838 | 3 | −616.45415 | 0.051 | 0.0032 |
| VASP | r2scan+rvv10 | 600 | Y16O24 | 14.838 | 7 | −616.45543 | 0.046 | 0.0032 |
| VASP | r2scan+rvv10 (spin) | 500 | Y10Zn4Sn2 | 26.241 | 5 | −291.28229 |  | 0.1071 |
| VASP | r2scan+rvv10 | 600 | Y10Zn4Sn2 | 26.167 | 6 | −291.33690 | 0.001 | 0.0044 |
| VASP | r2scan+rvv10 (spin) | 500 | Y10Zn4Sn2 | 26.167 | 12 | −291.31287 |  | 0.0148 |
| VASP | r2scan+rvv10 | 500 | Y10Zn4Sn2 | 26.167 | 12 | −291.31288 |  | 0.0154 |
| VASP | r2scan+rvv10 | 600 | Y10Zn4Sn2 | 26.167 | 18 | −291.31903 | 0.045 | 0.0126 |
